# The insertion of one atom for S17: YMnCNO3

Its self-consistent runs, the preliminary ones and those for corrections included. Energies and band edges depend on the cutoff and k-points, and different programs and functionals share no zero
| Program | Functional | Cutoff (eV) | Cell | Å³/atom | k-points | Energy (eV) | Pressure (GPa) | Largest force (eV/Å) |
| --- | --- | --- | --- | --- | --- | --- | --- | --- |
| VASP | r2scan+rvv10 (spin) | 600 | Y4Mn4C4O12N4Li1 | 12.611 | 10 | −349.91029 | 0.210 | 1.3425 |
| VASP | r2scan+rvv10 (spin) | 600 | Y4Mn4C4O12N4Li1 | 12.611 | 10 | −349.91030 | 0.213 | 1.3415 |
| VASP | r2scan+rvv10 (spin) | 600 | Y4Mn4C4O12N4Li1 | 12.265 | 10 | −350.61945 | 0.009 | 0.0256 |
| VASP | r2scan+rvv10 (spin) | 600 | Y4Mn4C4O12N4Li1 | 12.458 | 10 | −349.90574 | 0.400 | 1.3022 |
| VASP | r2scan+rvv10 (spin) | 600 | Y4Mn4C4O12N4Li1 | 12.458 | 10 | −349.90576 | 0.400 | 1.3038 |
| VASP | r2scan+rvv10 (spin) | 600 | Y4Mn4C4O12N4Li1 | 12.408 | 10 | −350.68414 | 0.022 | 0.0282 |
| VASP | r2scan+rvv10 (spin) | 600 | Y4Mn4C4O12N4Li1 | 12.408 | 10 | −350.68420 | 0.015 | 0.0187 |
| VASP | r2scan+rvv10 (spin) | 600 | Y4Mn4C4O12N4Li1 | 12.417 | 10 | −350.68412 | 0.003 | 0.0251 |
| VASP | r2scan+rvv10 (spin) | 600 | Y4Mn4C4O12N4Li1 | 12.409 | 10 | −350.68430 | 0.015 | 0.0070 |
| VASP | r2scan+rvv10 (spin) | 600 | Y4Mn4C4O12N4Li1 | 12.409 | 16 | −350.68523 | −0.009 | 0.0071 |
| VASP | r2scan+rvv10 (spin) | 600 | Y4Mn4C4O12N4 | 12.139 | 10 | −347.12943 | 0.002 | 0.0118 |
| VASP | r2scan+rvv10 (spin) | 600 | Y4Mn4C4O12N4 | 12.139 | 16 | −347.12989 | −0.001 | 0.0104 |
| VASP | r2scan+rvv10 (spin) | 600 | Y4Mn4C4O12N4 | 12.140 | 10 | −347.12896 | 0.043 | 0.0367 |
| VASP | r2scan+rvv10 (spin) | 600 | Y4Mn4C4O12N4 | 12.140 | 16 | −347.12927 | 0.043 | 0.0362 |
